# Excerpts of the DFT runs: BaCaPb4Br2O5

Calculated with VASP (r²SCAN+rVV10).

The nominal charges in BaCaPb4Br2O5 are Ba +2, Ca +2, Pb +2, Br -1 and O -2.

VASP, the last line of OSZICAR for every state that had DFT:
polymorph F1, state F1-1, 52 atoms: 1 F= -.13608741E+04 E0= -.13608741E+04  d E =-.263860E-96
    E0 / atoms = -1360.87410 / 52 = -26.17066 eV
polymorph F3, state F3-1, 52 atoms: 1 F= -.13600376E+04 E0= -.13600376E+04  d E =-.135725E-42
    E0 / atoms = -1360.03760 / 52 = -26.15457 eV
polymorph F3, state F3-6, 52 atoms: 1 F= -.13597936E+04 E0= -.13597936E+04  d E =-.230913E-45
    E0 / atoms = -1359.79360 / 52 = -26.14988 eV
polymorph F3, state F3-10, 52 atoms: 1 F= -.13597751E+04 E0= -.13597751E+04  d E =-.565153E-35
    E0 / atoms = -1359.77510 / 52 = -26.14952 eV
polymorph S145, state S145, 26 atoms: 1 F= -.67982191E+03 E0= -.67982191E+03  d E =-.136347E-24
    E0 / atoms = -679.82191 / 26 = -26.14700 eV
polymorph S12, state S12, 26 atoms: 1 F= -.67981244E+03 E0= -.67981244E+03  d E =-.694131E-22
    E0 / atoms = -679.81244 / 26 = -26.14663 eV
polymorph F3, state F3-29, 52 atoms: 1 F= -.13595997E+04 E0= -.13595997E+04  d E =-.862078E-36
    E0 / atoms = -1359.59970 / 52 = -26.14615 eV
polymorph S229, state S229, 13 atoms: 1 F= -.33984034E+03 E0= -.33984034E+03  d E =-.312308-103
    E0 / atoms = -339.84034 / 13 = -26.14156 eV
polymorph S223, state S223, 26 atoms: 1 F= -.67965950E+03 E0= -.67965950E+03  d E =-.233839-134
    E0 / atoms = -679.65950 / 26 = -26.14075 eV
polymorph F1, state F1-SQS, 52 atoms: 1 F= -.13557207E+04 E0= -.13557207E+04  d E =-.107639E-19
    E0 / atoms = -1355.72070 / 52 = -26.07155 eV
The same for the competing phases that are in no reaction up to 1200 K:
BaO4Pb3, 16 atoms: 1 F= -.46159059E+03 E0= -.46159059E+03  d E =-.347488E-21
    E0 / atoms = -461.59059 / 16 = -28.84941 eV
Br2Pb (a lone molecule), 3 atoms: 1 F= -.82926484E+02 E0= -.82926484E+02  d E =-.677620E-23
    E0 / atoms = -82.92648 / 3 = -27.64216 eV

VASP's OSZICAR for state F1-1:
       N       E                     dE             d eps       ncg     rms          rms(c)
DAV:   1    -0.136088210580E+04   -0.13609E+04   -0.10235E+01 10144   0.166E+01    0.271E+00
DAV:   2    -0.136088704897E+04   -0.49432E-02   -0.12015E+00 12952   0.480E+00    0.159E+00
DAV:   3    -0.136087434148E+04    0.12707E-01   -0.14643E-01 12960   0.163E+00    0.118E+00
DAV:   4    -0.136087478836E+04   -0.44688E-03   -0.27262E-02 13104   0.109E+00    0.552E-01
DAV:   5    -0.136087449957E+04    0.28880E-03   -0.18848E-02 12016   0.412E-01    0.197E-01
DAV:   6    -0.136087405280E+04    0.44677E-03   -0.52099E-03 13864   0.334E-01    0.774E-02
DAV:   7    -0.136087414343E+04   -0.90627E-04   -0.14481E-03 10968   0.114E-01    0.460E-02
DAV:   8    -0.136087411346E+04    0.29971E-04   -0.64519E-05  7320   0.569E-02    0.212E-02
DAV:   9    -0.136087411471E+04   -0.12466E-05   -0.11083E-04  8400   0.334E-02
   1 F= -.13608741E+04 E0= -.13608741E+04  d E =-.263860E-96

VASP's OUTCAR for state F1-1, positions and forces, with the atoms in the order O O O O O O O O O O O O O O O O O O O O Ca Ca Ca Ca Br Br Br Br Br Br Br Br Ba Ba Ba Ba Pb Pb Pb Pb Pb Pb Pb Pb Pb Pb Pb Pb Pb Pb Pb Pb:
 POSITION                                       TOTAL-FORCE (eV/Angst)
 -----------------------------------------------------------------------------------
      4.61675      2.18501      3.24926         0.010391      0.000416     -0.006151
      0.34579      3.78780      4.74741        -0.011381      0.000000     -0.026088
      1.74832     12.84174      3.32567         0.017006      0.006698      0.007532
      4.88084      2.30948      0.34335        -0.017006     -0.006698      0.007532
      2.01242     12.96621      0.26694        -0.010391     -0.000416     -0.006151
      6.28337     11.36341      1.76510         0.011381      0.000000     -0.026088
      1.74832      9.88509      3.32567         0.017006     -0.006698      0.007532
      4.61675      5.39060      3.24926         0.010391     -0.000416     -0.006151
      2.01242      9.76062      0.26694        -0.010391      0.000416     -0.006151
      4.88084      5.26613      0.34335        -0.017006      0.006698      0.007532
     11.51001      2.30948      2.63896        -0.017006     -0.006698     -0.007532
      6.97495      3.78780      4.19953        -0.011381      0.000000      0.026088
      8.64158     12.96621      2.71538        -0.010391     -0.000416      0.006151
     11.24591      2.18501      5.69769         0.010391      0.000416      0.006151
      8.37748     12.84174      5.62128         0.017006      0.006698     -0.007532
     12.91254     11.36341      1.21722         0.011381      0.000000      0.026088
      8.64158      9.76062      2.71538        -0.010391      0.000416      0.006151
     11.51001      5.26613      2.63896        -0.017006      0.006698     -0.007532
      8.37748      9.88509      5.62128         0.017006     -0.006698     -0.007532
     11.24591      5.39060      5.69769         0.010391     -0.000416      0.006151
      5.73412      3.78780      1.97542         0.010328      0.000000     -0.003692
      0.89505     11.36341      4.95774        -0.010328      0.000000     -0.003692
     12.36328      3.78780      1.00690         0.010328      0.000000      0.003692
      7.52421     11.36341      3.98921        -0.010328      0.000000      0.003692
      1.50906      1.84036      1.39435        -0.012258      0.001383      0.003047
      5.12011     13.31086      4.37667         0.012258     -0.001383      0.003047
      5.12011      9.41597      4.37667         0.012258      0.001383      0.003047
      1.50906      5.73525      1.39435        -0.012258     -0.001383      0.003047
      8.13822      1.84036      1.58796        -0.012258      0.001383     -0.003047
     11.74927     13.31086      4.57028         0.012258     -0.001383     -0.003047
     11.74927      9.41597      4.57028         0.012258      0.001383     -0.003047
      8.13822      5.73525      1.58796        -0.012258     -0.001383     -0.003047
      3.13629      3.78780      4.85115        -0.009352      0.000000     -0.015517
      3.49287     11.36341      1.86883         0.009352      0.000000     -0.015517
      9.76546      3.78780      4.09580        -0.009352      0.000000      0.015517
     10.12203     11.36341      1.11348         0.009352      0.000000      0.015517
      6.29530      1.73725      4.69365         0.028690     -0.001466     -0.007061
      0.33387     13.41397      1.71134        -0.028690      0.001466     -0.007061
      4.21108      0.74474      1.69125        -0.017492     -0.002875      0.007825
      2.41808     14.40647      4.67357         0.017492      0.002875      0.007825
      2.41808      8.32035      4.67357         0.017492     -0.002875      0.007825
      4.21108      6.83087      1.69125        -0.017492      0.002875      0.007825
      0.33387      9.31286      1.71134        -0.028690     -0.001466     -0.007061
      6.29530      5.83836      4.69365         0.028690      0.001466     -0.007061
     12.92446      1.73725      4.25330         0.028690     -0.001466      0.007061
      6.96303     13.41397      1.27098        -0.028690      0.001466      0.007061
     10.84024      0.74474      1.29106        -0.017492     -0.002875     -0.007825
      9.04725     14.40647      4.27338         0.017492      0.002875     -0.007825
      9.04725      8.32035      4.27338         0.017492     -0.002875     -0.007825
     10.84024      6.83087      1.29106        -0.017492      0.002875     -0.007825
      6.96303      9.31286      1.27098        -0.028690     -0.001466      0.007061
     12.92446      5.83836      4.25330         0.028690      0.001466      0.007061
 -----------------------------------------------------------------------------------
    total drift:                                0.000000     -0.000000     -0.000000
